# The study of a defect for F1-1: Ba3Sr2PbSe6O18

Its self-consistent runs, the preliminary ones and those for corrections included. Energies and band edges depend on the cutoff and k-points, and different programs and functionals share no zero. A gap that is reported also takes in k-points off these meshes
| Program | Functional | Cutoff (eV) | Cell | Å³/atom | k-points | Energy (eV) | Band edges on its mesh (eV) | Pressure (GPa) | Largest force (eV/Å) |
| --- | --- | --- | --- | --- | --- | --- | --- | --- | --- |
| Our DFT code | r2scan+rvv10 | 500 | Ba6Sr4Pb2Se12O36 | 16.170 | 7 | −160025.18379 | 6.5821 10.7191 | −0.386 | 0.1534 |
| Our DFT code | r2scan+rvv10 | 500 | Ba6Sr4Pb2Se12O36 | 16.125 | 7 | −160025.19059 | 6.6210 10.7698 | 0.000 | 0.0001 |
| Our DFT code | r2scan+rvv10 | 500 | Ba6Sr4Pb2Se12O36 | 16.125 | 26 | −160025.19065 | 6.6228 10.7803 | −0.000 | 0.0002 |
| Our DFT code | r2scan (the frozen core as stored) | 500 | Ba6Sr4Pb2Se12O36 | 16.125 | 7 | −160075.88977 | 6.6359 10.8148 | 1.080 | 0.0778 |
| Our DFT code | r2scan (the frozen core as stored) | 500 | Ba6Sr4Pb2Se12O36 | 16.125 | 26 | −160075.88983 | 6.6377 10.8238 | 1.080 | 0.0778 |
| Our DFT code | r2scan (the frozen core as stored) | 500 | Ba6Sr4Pb2Se12O36 | 16.125 | 26 | −160075.88983 | 6.6377 10.8238 |  |  |
| Our DFT code | hse06 (the frozen core as stored) | 500 | Ba6Sr4Pb2Se12O36 | 16.125 | 4 | −159813.73583 | 6.0857 11.2171 |  |  |
| Our DFT code | r2scan (the frozen core as stored) | 500 | Ba6Sr4Pb2Se12O36 | 16.125 | 14 | −160075.88986 | 6.6377 10.8349 | 1.080 | 0.0778 |
| VASP | r2scan | 420 | Ba6Sr4Pb2Se12O36 | 16.125 | 14 | −832.66418 |  | 0.251 | 0.2574 |
| VASP | r2scan+rvv10 | 420 | Ba6Sr4Pb2Se12O36 | 16.125 | 14 | −821.49163 |  | −0.702 | 0.3339 |
| Our DFT code | r2scan | 500 | Ba6Sr4Pb2Se12O36 | 16.125 | 7 | −160075.85657 | 6.6377 10.8163 | 1.108 | 0.0676 |
| Our DFT code | r2scan | 500 | Ba6Sr4Pb2Se12O36 | 16.125 | 26 | −160075.85663 | 6.6395 10.8255 | 1.108 | 0.0676 |
| Our DFT code | r2scan | 500 | Ba6Sr4Pb2Se12O36 | 16.125 | 7 | −160075.85657 | 6.6377 10.8163 |  |  |
| VASP | r2scan+rvv10 | 420 | Ba1 | 65.100 | 47 | −26.19049 |  | −0.203 | 0.0000 |
| VASP | r2scan+rvv10 | 420 | La4 | 37.294 | 48 | −118.18517 |  | −0.469 | 0.0000 |
| VASP | r2scan+rvv10 | 420 | Pb1 | 31.126 | 72 | −55.89972 |  | −0.529 | 0.0000 |
| VASP | r2scan+rvv10 | 420 | Se3 | 29.201 | 38 | −42.45748 |  | −0.683 | 0.0595 |
| VASP | r2scan+rvv10 | 420 | Sr1 | 56.701 | 45 | −14.82894 |  | −0.125 | 0.0000 |
| Our DFT code | r2scan+rvv10 (spin) | 500 | Ba2Se2O6 | 17.486 | 22 | −26293.12629 | 6.0657 10.5123 | −1.164 | 0.1004 |
| Our DFT code | r2scan+rvv10 | 500 | Ba2Se2O6 | 17.068 | 14 | −26293.14339 | 6.3214 10.7609 | 0.019 | 0.0146 |
| Our DFT code | r2scan+rvv10 | 500 | Ba2Se2O6 | 17.068 | 73 | −26293.14340 | 6.3807 10.7210 | 0.019 | 0.0146 |
| Our DFT code | r2scan+rvv10 (spin) | 500 | Pb2Se2O6 | 15.970 | 22 | −38194.24502 | 6.8376 10.6002 | −1.433 | 0.0476 |
| Our DFT code | r2scan+rvv10 | 500 | Pb2Se2O6 | 15.536 | 14 | −38194.26766 | 7.2784 10.7414 | 0.005 | 0.0128 |
| Our DFT code | r2scan+rvv10 | 500 | Pb2Se2O6 | 15.536 | 14 | −38194.26768 | 7.2768 10.7425 | 0.006 | 0.0041 |
| Our DFT code | r2scan+rvv10 | 500 | Pb2Se2O6 | 15.536 | 78 | −38194.26777 | 7.2769 10.8657 | 0.007 | 0.0038 |
| Our DFT code | r2scan+rvv10 (spin) | 500 | Sr2Se2O6 | 15.346 | 22 | −21475.77988 | 6.3228 10.6413 | −1.228 | 0.0621 |
| Our DFT code | r2scan+rvv10 | 500 | Sr2Se2O6 | 14.967 | 17 | −21475.79852 | 6.6094 10.9212 | 0.058 | 0.0236 |
| Our DFT code | r2scan+rvv10 | 500 | Sr2Se2O6 | 14.967 | 84 | −21475.79833 | 6.6593 10.9039 | 0.059 | 0.0239 |
| Our DFT code | r2scan+rvv10 (spin) | 500 | Pb1Se1 | 29.580 | 16 | −17395.74832 | 8.3323 8.9696 | −1.156 | 0.0000 |
| Our DFT code | r2scan+rvv10 | 500 | Pb1Se1 | 28.926 | 16 | −17395.75313 | 8.7149 9.2785 | −0.001 | 0.0000 |
| Our DFT code | r2scan+rvv10 | 500 | Pb1Se1 | 28.926 | 35 | −17395.75088 | 8.5791 9.4585 | 0.022 | 0.0000 |
| Our DFT code | r2scan+rvv10 (spin) | 500 | La8Se12O36 | 15.485 | 6 | −136302.05148 | 6.6407 10.6491 | −1.523 | 0.1108 |
| Our DFT code | r2scan+rvv10 | 500 | La8Se12O36 | 15.093 | 5 | −136302.18625 | 6.9619 10.9703 | 0.037 | 0.0287 |
| Our DFT code | r2scan+rvv10 | 500 | La8Se12O36 | 15.093 | 16 | −136302.18578 | 6.9619 10.9703 | 0.038 | 0.0286 |
| Our DFT code | r2scan+rvv10 (spin) | 500 | Pb6Se2O10 | 18.627 | 12 | −88137.63270 | 6.7237 9.6717 | −1.448 | 0.0832 |
| Our DFT code | r2scan+rvv10 | 500 | Pb6Se2O10 | 17.813 | 8 | −88137.70436 | 7.3709 10.3772 | 0.010 | 0.0350 |
| Our DFT code | r2scan+rvv10 | 500 | Pb6Se2O10 | 17.813 | 33 | −88137.70591 | 7.3706 10.3771 | 0.008 | 0.0342 |

Its other runs
| Program | Run | Functional | Cutoff or basis | Atoms | k-mesh | Charge | Energy (eV) | Levels round the gap (eV) |
| --- | --- | --- | --- | --- | --- | --- | --- | --- |
| VASP | supercell | pbesol | 300 eV | 120 | one point |  | −735.61815 | 1.917 1.965 5.553 5.625 |
| VASP | supercell | pbesol | 300 eV | 120 | one point | +1 | −744.36426 | 2.038 2.070 5.604 5.695 |
| VASP | supercell | pbesol | 300 eV | 120 | one point | +1 | −744.37036 | 2.041 2.097 5.606 5.697 |
| VASP | supercell | pbesol | 300 eV | 120 | one point | +1 | −744.37136 | 2.041 2.094 5.609 5.700 |
| VASP | supercell | pbesol | 300 eV | 120 | one point | -1 | −734.32162 | 2.776 4.045 5.595 5.685 |
| VASP | supercell | pbesol | 300 eV | 120 | one point | -1 | −734.26008 | 2.893 4.057 5.549 5.682 |
| VASP | supercell | pbesol | 300 eV | 120 | one point | -1 | −734.24671 | 2.842 4.079 5.552 5.694 |
| VASP | supercell | pbesol | 300 eV | 120 | one point | -1 | −733.81954 | 2.353 4.816 5.581 5.666 |
| VASP | supercell | pbesol | 300 eV | 120 | one point | -1 | −734.25908 | 2.881 4.075 5.554 5.688 |
| VASP | supercell | pbesol | 300 eV | 120 | one point |  | −739.19311 | 2.200 4.187 5.662 5.736; 2.042 2.244 4.799 5.665 |
| VASP | supercell | pbesol | 300 eV | 120 | one point |  | −739.06126 | 2.146 4.387 5.610 5.710; 2.067 2.196 4.935 5.613 |
| VASP | supercell | pbesol | 300 eV | 120 | one point |  | −739.19516 | 2.196 4.169 5.665 5.739; 2.041 2.239 4.783 5.669 |
| VASP | supercell | r2scan+rvv10 | 420 eV | 120 | one point |  | −1643.03583 | 1.610 1.688 5.840 5.925 |
| VASP | supercell | r2scan+rvv10 | 420 eV | 120 | one point | +1 | −1663.05714 | 1.734 1.822 5.900 5.992 |
| VASP | supercell | r2scan+rvv10 | 420 eV | 120 | one point | -1 | −1652.91209 | 2.654 3.964 5.888 5.981 |
| VASP | supercell | r2scan+rvv10 | 420 eV | 120 | one point |  | −1657.84437 | 1.933 3.935 5.966 6.042; 1.769 1.988 5.068 5.971 |
| VASP | supercell | pbesol | 300 eV | 120 | one point |  | −735.61233 | 1.908 1.963 5.559 5.631 |
| VASP | supercell | r2scan+rvv10 | 420 eV | 120 | one point |  | −1656.46199 | 2.063 2.240 5.555 5.724; 1.841 2.146 3.168 5.691 |
